# The study of a defect in HSE06 for S1: CsZnCuF4

Its self-consistent runs, the preliminary ones and those for corrections included. Energies and band edges depend on the cutoff and k-points, and different programs and functionals share no zero. A gap that is reported also takes in k-points off these meshes
| Program | Functional | Cutoff (eV) | Cell | Å³/atom | k-points | Energy (eV) | Band edges on its mesh (eV) | Pressure (GPa) | Largest force (eV/Å) |
| --- | --- | --- | --- | --- | --- | --- | --- | --- | --- |
| Our DFT code | r2scan+rvv10 | 500 | Cs4Cu4Zn4F16 | 16.087 | 10 | −75522.70652 | 5.9349 7.7145 | −0.192 | 0.0276 |
| Our DFT code | r2scan+rvv10 | 500 | Cs4Cu4Zn4F16 | 16.055 | 10 | −75522.70760 | 5.9593 7.7485 | 0.003 | 0.0029 |
| Our DFT code | r2scan+rvv10 | 500 | Cs4Cu4Zn4F16 | 16.055 | 30 | −75522.70753 | 5.9593 7.7485 | 0.003 | 0.0029 |
| Our DFT code | r2scan (the frozen core as stored) | 500 | Cs4Cu4Zn4F16 | 16.055 | 10 | −75545.79896 | 5.9842 7.8013 | 1.135 | 0.0079 |
| Our DFT code | r2scan (the frozen core as stored) | 500 | Cs4Cu4Zn4F16 | 16.055 | 30 | −75545.79889 | 5.9842 7.8013 | 1.135 | 0.0079 |
| Our DFT code | r2scan (the frozen core as stored) | 500 | Cs4Cu4Zn4F16 | 16.055 | 30 | −75545.79889 | 5.9842 7.8013 |  |  |
| Our DFT code | hse06 (the frozen core as stored) | 500 | Cs4Cu4Zn4F16 | 16.055 | 8 | −75421.74500 | 5.0482 8.2333 |  |  |
| Our DFT code | r2scan (the frozen core as stored) | 500 | Cs4Cu4Zn4F16 | 16.055 | 18 | −75545.79888 | 5.9842 7.8013 | 1.135 | 0.0079 |
| VASP | r2scan | 420 | Cs4Cu4Zn4F16 | 16.055 | 18 | −293.28444 |  | −2.297 | 0.1243 |
| VASP | r2scan+rvv10 | 420 | Cs4Cu4Zn4F16 | 16.055 | 18 | −285.00852 |  | −3.375 | 0.1340 |
| Our DFT code | r2scan | 500 | Cs4Cu4Zn4F16 | 16.055 | 10 | −75545.79621 | 5.9844 7.8018 | 1.143 | 0.0077 |
| Our DFT code | r2scan | 500 | Cs4Cu4Zn4F16 | 16.055 | 30 | −75545.79613 | 5.9845 7.8018 | 1.143 | 0.0077 |
| Our DFT code | r2scan | 500 | Cs4Cu4Zn4F16 | 16.055 | 10 | −75545.79621 | 5.9844 7.8018 |  |  |
| Our DFT code | r2scan | 500 | Cs4Cu4Zn4F16 | 16.055 | 19 | −75545.79608 | 5.9845 7.8018 |  |  |

Its other runs
| Program | Run | Functional | Cutoff or basis | Atoms | k-mesh | Charge | Energy (eV) | Levels round the gap (eV) |
| --- | --- | --- | --- | --- | --- | --- | --- | --- |
| VASP | supercell | pbesol | 300 eV | 56 | one point |  | −232.33311 | 1.233 1.320 3.114 3.594 |
| VASP | supercell | pbesol | 300 eV | 56 | one point | -1 | −230.06737 | 2.425 2.968 3.137 3.578 |
| VASP | supercell | pbesol | 300 eV | 56 | one point | -1 | −230.50254 | 2.517 2.771 3.137 3.561 |
| VASP | supercell | pbesol | 300 eV | 56 | one point | +1 | −233.70106 | 0.976 1.092 1.101 3.081 |
| VASP | supercell | pbesol | 300 eV | 56 | one point | +1 | −233.69551 | 0.985 1.108 1.117 3.070 |
| VASP | supercell | pbesol | 300 eV | 56 | one point | +1 | −233.98972 | 0.814 0.978 3.049 3.455; 0.994 1.160 1.274 1.302 |
| VASP | supercell | pbesol | 300 eV | 56 | one point | -3 | −224.50899 | 2.482 2.867 3.226 3.684 |
| VASP | supercell | pbesol | 300 eV | 56 | one point | -3 | −224.50378 | 2.478 2.856 3.216 3.633 |
| VASP | supercell | pbesol | 300 eV | 56 | one point | -3 | −224.57960 | 2.764 2.788 3.374 3.604 |
| VASP | supercell | pbesol | 300 eV | 56 | one point | -3 | −224.90516 | 2.494 2.806 3.384 3.685 |
| VASP | supercell | pbesol | 300 eV | 56 | one point | -3 | −224.50263 | 2.479 2.859 3.219 3.760 |
| VASP | supercell | pbesol | 300 eV | 56 | one point | -3 | −224.13068 | 2.736 2.997 3.663 3.684; 2.674 2.884 2.970 3.301 |
| VASP | supercell | pbesol | 300 eV | 56 | one point | -1 | −230.50608 | 2.518 2.779 3.134 3.555 |
| VASP | supercell | pbesol | 300 eV | 56 | one point | -2 | −227.47131 | 2.652 2.933 3.327 3.730; 2.318 2.537 3.063 3.434 |
| VASP | supercell | pbesol | 300 eV | 56 | one point | -2 | −227.38602 | 2.776 2.884 3.455 3.717; 2.658 2.836 3.069 3.526 |
| VASP | supercell | pbesol | 300 eV | 56 | one point | -2 | −227.47184 | 2.648 2.925 3.320 3.735; 2.305 2.528 3.057 3.426 |
| VASP | supercell | pbesol | 300 eV | 56 | one point |  | −232.66419 | 1.274 1.331 3.126 3.495; 1.294 1.381 1.488 3.145 |
| VASP | supercell | pbesol | 300 eV | 56 | one point |  | −232.66079 | 1.268 1.326 3.124 3.501; 1.289 1.384 1.492 3.143 |
| VASP | supercell | pbesol | 300 eV | 56 | one point |  | −232.66486 | 1.277 1.326 3.128 3.501; 1.296 1.377 1.485 3.147 |
| VASP | supercell | r2scan+rvv10 | 420 eV | 56 | one point |  | −570.02965 | 1.009 1.110 3.178 3.626 |
| VASP | supercell | r2scan+rvv10 | 420 eV | 56 | one point | -1 | −567.37226 | 2.461 2.760 3.187 3.574 |
| VASP | supercell | r2scan+rvv10 | 420 eV | 56 | one point | +1 | −570.84657 | 0.480 0.668 3.092 3.477; 0.940 1.073 1.159 1.489 |
| VASP | supercell | r2scan+rvv10 | 420 eV | 56 | one point | -3 | −561.51343 | 2.751 2.764 3.456 3.674 |
| VASP | supercell | r2scan+rvv10 | 420 eV | 56 | one point |  | −569.68626 | 1.087 1.151 3.204 3.557; 1.099 1.183 1.635 3.216 |
